# A swap for F1-1: Si3SnGeO9

Its self-consistent runs, the preliminary ones and those for corrections included. Energies and band edges depend on the cutoff and k-points, and different programs and functionals share no zero. A gap that is reported also takes in k-points off these meshes
| Program | Functional | Cutoff (eV) | Cell | Å³/atom | k-points | Energy (eV) | Band edges on its mesh (eV) | Pressure (GPa) | Largest force (eV/Å) |
| --- | --- | --- | --- | --- | --- | --- | --- | --- | --- |
| Our DFT code | r2scan+rvv10 | 500 | Sn4Ge4Si12O36 | 14.119 | 8 | −69521.21253 | 4.3184 7.5387 | −0.338 | 0.1884 |
| Our DFT code | r2scan+rvv10 | 500 | Sn4Ge4Si12O36 | 14.158 | 8 | −69521.22304 | 4.2918 7.5462 | 0.013 | 0.0098 |
| Our DFT code | r2scan+rvv10 | 500 | Sn4Ge4Si12O36 | 14.158 | 29 | −69521.22292 | 4.2901 7.5462 | 0.013 | 0.0099 |
| Our DFT code | r2scan+rvv10 | 500 | Sn8Si24Ge8O72 | 14.158 | 4 | −139042.38477 | 4.2874 7.6051 | 0.039 | 0.0179 |
| Our DFT code | r2scan+rvv10 (spin) | 500 | Sn8Si24Ge8O72 | 14.158 | 4 | −139042.38477 | 4.2874 7.6050 | 0.039 | 0.0180 |
| Our DFT code | r2scan+rvv10 | 500 | Sn8Ge8Si24O72 | 14.158 | 4 | −139042.34950 | 4.2878 7.5586 | −0.010 | 0.0074 |
| Our DFT code | r2scan+rvv10 (spin) | 500 | Sn8Ge8Si24O72 | 14.158 | 4 | −139042.34950 | 4.2878 7.5586 | −0.010 | 0.0073 |
| Our DFT code | r2scan+rvv10 | 500 | Sn8Ge8Si24O72 | 14.158 | 4 | −139042.36521 | 4.3015 7.6205 | 0.032 | 0.0171 |
| Our DFT code | r2scan+rvv10 (spin) | 500 | Sn8Ge8Si24O72 | 14.158 | 4 | −139042.36521 | 4.3015 7.6205 | 0.032 | 0.0172 |
| Our DFT code | r2scan+rvv10 | 500 | Sn4Ge4Si12O36 | 14.158 | 13 | −69521.22293 | 4.2865 7.5462 | 0.013 | 0.0099 |
| Our DFT code | r2scan+rvv10 | 500 | Sn4Ge4Si12O36 | 14.158 | 8 | −69521.22304 | 4.2918 7.5462 |  |  |
| Our DFT code | r2scan+rvv10 | 500 | Sn4Ge4Si12O36 | 14.158 | 6 | −69521.22284 | 4.2829 7.5462 | 0.013 | 0.0099 |
| Our DFT code | r2scan+rvv10 | 500 | Sn8Si24Ge8O72 | 14.158 | 7 | −139042.38492 | 4.2905 7.6050 | 0.040 | 0.0180 |
| Our DFT code | r2scan+rvv10 | 500 | Sn8Ge8Si24O72 | 14.158 | 7 | −139042.36537 | 4.3128 7.6204 | 0.033 | 0.0172 |
| Our DFT code | r2scan+rvv10 | 500 | Sn8Ge8Si24O72 | 14.158 | 7 | −139042.34971 | 4.2952 7.5586 | −0.009 | 0.0073 |
| Our DFT code | r2scan+rvv10 | 500 | Sn8Ge8Si24O72 | 14.158 | 4 | −139042.44570 | 4.2848 7.5498 | 0.017 | 0.0140 |
